# Inelastic neutron scattering: V2Fe5Te2S8, polymorph S364

The nominal charges in V2Fe5Te2S8 are V +5, Fe +2, Te -2 and S -2.

Inelastic neutron scattering of polymorph S364: peaks of a powder's coherent one-phonon spectrum at 20 K, from the learned potential's phonons, averaged over Q from 2 to 10 1/Å
A peak is a bin, 0.70 meV wide, that stands over three combined standard errors above the dip between it and any higher one. The search starts after the first bin that lies wholly above 0.1 THz, and at most the ten highest are listed.
| Energy (meV) | THz | S (fm² per meV and atom) | Standard error of S over ten batches of directions |
| --- | --- | --- | --- |
| 10.2 | 2.47 | 0.1320 | ±0.0045 |
| 13.0 | 3.15 | 0.1501 | ±0.0033 |
| 15.9 | 3.83 | 0.1093 | ±0.0022 |
| 18.7 | 4.51 | 0.0860 | ±0.0021 |
| 22.2 | 5.37 | 0.0537 | ±0.0022 |
| 25.7 | 6.22 | 0.1035 | ±0.0022 |
| 28.5 | 6.90 | 0.0735 | ±0.0012 |
| 34.2 | 8.26 | 0.0405 | ±0.0010 |
| 35.6 | 8.60 | 0.0343 | ±0.0010 |
| 37.7 | 9.11 | 0.0459 | ±0.0013 |

Limits and warnings
The bars cover the sampling alone. Incoherent scattering, absorption, scattering by several phonons and the modes' widths are left out, as is which Q and E an instrument can reach.
For V in S364 40% of the rms force isn't harmonic at 600 K, so that element's motion is rough from there.
No separate long-range electric term is added to the phonons, so the splitting of longitudinal from transverse optical modes is missing at Γ and rough near it.
The potential has no spins, and magnetic scattering is left out.

Wall time and hardware
The phonons, the pair distributions and the neutron spectra together, in the learned potential, for S364 (17 atoms in the cell): 25 s on one H100 and 20 CPU cores, both shared with up to five other calculations.
